# Optical properties: SiMo3H22, polymorph S5

The nominal charges in SiMo3H22 are Si +4, Mo +6 and H -1.

Optical properties of SiMo3H22 in polymorph S5
Structure: S5 (P1), 52 atoms
Method: independent electrons in r²SCAN+rVV10, with an assumed damping of 0.1 eV
Left out: excitons, local fields (not in the ±; a field response has them), transitions that need a phonon, spin–orbit coupling in the spectrum, bands over 23 eV up, off-diagonal parts between bands


VASP, squared plasma energy along x, y, z (eV²; no gap; filling smeared by 0.2 eV; no spin)
11×7×2: 2.867, 2.508, 0.000
12×7×2: 3.447, 2.403, 0.000
13×8×2: 3.398, 1.940, 0.000
mean: 3.237, 2.284, 0.000
used in its place: principal plasma energies from a separate interpolation of the bands in BoltzTraP2 (their errors aren't in the ± below), along their own axes: under 0.01 eV along (0.00, 0.00, 1.00), 1.304 eV along (0.00, 1.00, 0.00) and 1.563 eV along (1.00, 0.00, 0.00)
no free electrons' plasma edge (ε₁ is already positive at 0.1 eV) along: z

First and highest prominent peaks of the mean ε₂ between bands from 0.3 to 10 eV
0.96 eV: 8.86
9.06 eV: 2.06

Colour of reflected daylight (CIELAB)
L* 52, a* 3, b* -3

Values (of the mean spectrum of three close k-meshes; ± is their scatter, and at least the last digit; the count along a₃ wasn't varied)
Plasma energy of the free electrons, as a root mean square (eV): 1.18
Least principal plasma energy (eV): 0.00
Greatest principal plasma energy (eV): 1.56
Plasma edge along x, where ε₁ first rises through zero (eV): 0.60 ± 0.01
Plasma edge along y, where ε₁ first rises through zero (eV): 0.44 ± 0.04
Reflectance at 193 nm (%): 10.2 ± 0.1
Reflectance at 450 nm (%): 22.7 ± 0.1
Reflectance at 589 nm (%): 20.4 ± 0.2
Reflectance at 1550 nm (%): 34.9 ± 0.3

Wall time and hardware
Rough PBE steps, only to start the orbitals (for the spectrum), in VASP at 600 eV, 52 atoms of S5 (P1), 39 k-points, 116 bands: 325 s on 16 CPU cores (AMD EPYC)
r²SCAN+rVV10, self-consistent (for the spectrum), in VASP at 600 eV, 52 atoms of S5 (P1), 39 k-points, 116 bands: 1552 s on 16 CPU cores (AMD EPYC)
r²SCAN+rVV10, dielectric function at the held density (for the spectrum), in VASP at 600 eV, 52 atoms of S5 (P1), 78 k-points, 240 bands: 1284 s on 16 CPU cores (AMD EPYC)
r²SCAN+rVV10, dielectric function at the held density (for the spectrum), in VASP at 600 eV, 52 atoms of S5 (P1), 86 k-points, 240 bands: 1407 s on 16 CPU cores (AMD EPYC)
r²SCAN+rVV10, dielectric function at the held density (for the spectrum), in VASP at 600 eV, 52 atoms of S5 (P1), 106 k-points, 240 bands: 1780 s on 16 CPU cores (AMD EPYC)

Further known sources of error: the limited number of empty bands.
